# Thermal conductivity of the lattice: Sm4Au3Br11, polymorph S14

The nominal charges in Sm4Au3Br11 are Sm +2, Au +1 and Br -1.

Thermal conductivity of the lattice of polymorph S14, from three-phonon and isotope scattering in the learned potential (phono3py, relaxation times, with the terms between branches)
| T (K) | Mean over directions (W/(m K)) | Share from coherence between branches |
| --- | --- | --- |
| 100 | 0.494 | 32% |
| 200 | 0.368 | 54% |
| 300 | 0.325 | 65% |
| 600 | 0.279 | 79% |
| 900 | 0.261 | 85% |

At 300 K, in W/(m K)
| Mean | Error bar | Along a | Along b | Along c | Mean with 30 nm grains |
| --- | --- | --- | --- | --- | --- |
| 0.33 | ±0.04 | 0.203 | 0.470 | 0.328 | 0.303 |

Sources of the error bar of S14, added in quadrature
| Source | Arithmetic | Change (W/(m K)) |
| --- | --- | --- |
| Mesh, carried on to an endless one | (0.325 − 0.311)/(∛(147/60) − 1) | 0.040 |
| Range of the constants | 0.306 − 0.311 | −0.005 |

Diffusivity κ/C and effusivity √(κC) of S14, from the mean conductivity and the harmonic heat capacity
| T (K) | κ (W/(m K)) | C (MJ/(m³ K)) | Diffusivity (mm²/s) | Effusivity (W √s/(m² K)) |
| --- | --- | --- | --- | --- |
| 100 | 0.494 | 1.17 | 0.421 | 760 |
| 300 | 0.325 | 1.40 | 0.232 | 680 |
| 600 | 0.279 | 1.43 | 0.195 | 630 |

The modes of S14 at 300 K, with medians weighted by the heat carried as particles
| Median frequency (THz) | Speed (km/s) | Lifetime (ps) | Mean free path (nm) |
| --- | --- | --- | --- |
| 0.7 | 0.93 | 2.4 | 2.2 |

Anharmonicity of S14
| T (K) | Width ÷ frequency, capped at 100%, mean by heat capacity | Heat capacity in overdamped modes | Anharmonic share of the rms force |
| --- | --- | --- | --- |
| 100 | 2.4% | 0.0% | 18% |
| 300 | 7.1% | 0.1% | 33% |
| 600 | 14.0% | 0.5% | 46% |

Limits and warnings
The bar is the mean's alone, and covers the mesh and the range of the third-order constants, but those constants weren't tested against DFT for S14. It doesn't cover the harmonic supercell's size, four-phonon scattering, the shift of frequencies with temperature or defects, which may matter more.
This is the lattice's part alone. If it is a metal, as in the DFT that relaxed it, the electrons carry heat too and scatter the phonons, and both are left out.
For these phonons DFT's structure of S14 was relaxed afresh in the learned potential, which changed it by −4.2% in volume and up to 0.34 Å in an atom's place. The phonons are those of the result, which can differ from the search's structure too.
The potential has no spins, so magnetic order, its heat capacity and its coupling to the lattice are left out.
In S14 46% of the rms force at 600 K isn't harmonic, so its values at that temperature and above are rough.
No separate long-range electric term is added to the phonons, so the splitting of longitudinal from transverse optical modes is missing at Γ and rough near it.
The values are for a perfect crystal, and assume that the phase survives at each temperature.

Wall time and hardware
The test of anharmonicity, the third-order constants and phono3py's three runs, in the learned potential, for S14 (36 atoms in the cell): 886 s on one H100 and 20 CPU cores, both shared with up to five other calculations.


